# More states and competing phases in DFT: Na15TaVSbO15

DFT here is VASP in r²SCAN+rVV10.

S20, as DFT relaxed it:
P1; a 6.375, b 8.577, c 8.603, α 106.3, β 101.5, γ 100.6
Na 0.179 0.283 0.281
Na 0.339 0.304 0.957
Na 0.862 0.969 0.271
Na 0.217 0.967 0.619
Na 0.184 0.621 0.932
Na 0.706 0.952 0.605
Na 0.359 0.991 0.302
Na 0.866 0.616 0.623
Na 0.693 0.269 0.274
Na 0.525 0.313 0.589
Na 0.693 0.611 0.916
Na 0.350 0.635 0.632
Na 0.902 0.296 0.950
Na 0.994 0.644 0.274
Na 0.528 0.956 0.946
Ta 0.030 0.953 0.948
V 0.444 0.616 0.297
Sb 0.025 0.285 0.614
O 0.725 0.134 0.467
O 0.036 0.817 0.088
O 0.870 0.424 0.763
O 0.368 0.777 0.426
O 0.328 0.434 0.766
O 0.874 0.107 0.074
O 0.534 0.495 0.409
O 0.326 0.111 0.085
O 0.022 0.434 0.469
O 0.734 0.817 0.793
O 0.211 0.494 0.142
O 0.176 0.138 0.473
O 0.645 0.688 0.209
O 0.032 0.128 0.766
O 0.178 0.823 0.794
Na has 4 to 6 O at 2.18–2.57 Å; Ta has 5 O at 1.90–2.02 Å; V has 4 O at 1.70–1.73 Å; Sb has 6 O at 2.01–2.13 Å.

The relaxation of S20 on the coarser k-mesh, printed by the script:
step   energy/eV  volume/Å³  force/(eV/Å)  pressure/GPa  cycles
   1  -294.69589    435.547        0.2762        -0.219      10
   2  -294.71712    426.892        0.2786         0.892      11
   3  -294.73828    427.808        0.0355         0.183      12

VASP's OSZICAR for S20, on the final 4×3×3 k-mesh:
       N       E                     dE             d eps       ncg     rms          rms(c)
DAV:   1    -0.295498089313E+03   -0.29550E+03   -0.54196E+00 10140   0.204E+01    0.410E+01
DAV:   2    -0.295347314533E+03    0.15077E+00   -0.23147E+00 10605   0.183E+01    0.251E+01
DAV:   3    -0.296985056353E+03   -0.16377E+01   -0.45581E+00 10245   0.278E+01    0.161E+01
DAV:   4    -0.294859307141E+03    0.21257E+01   -0.11414E+00 10275   0.110E+01    0.288E+00
DAV:   5    -0.294763295932E+03    0.96011E-01   -0.36091E-01 10965   0.400E+00    0.105E+00
DAV:   6    -0.294758937190E+03    0.43587E-02   -0.38155E-02 11580   0.115E+00    0.462E-01
DAV:   7    -0.294759047605E+03   -0.11042E-03   -0.36342E-03 11025   0.591E-01    0.329E-01
DAV:   8    -0.294758471914E+03    0.57569E-03   -0.97360E-04 11055   0.308E-01    0.105E-01
DAV:   9    -0.294758440020E+03    0.31895E-04   -0.24718E-04 10185   0.658E-02    0.320E-02
DAV:  10    -0.294758428266E+03    0.11754E-04   -0.28686E-05  9345   0.298E-02    0.149E-02
DAV:  11    -0.294758432206E+03   -0.39401E-05   -0.16171E-06  4245   0.173E-02
   1 F= -.29475843E+03 E0= -.29475843E+03  d E =-.484054E-56

S11, as DFT relaxed it:
Cm; a 14.324, b 9.767, c 6.411, α 90.0, β 103.3, γ 90.0
Na 4b 0.999 0.177 0.469
Na 2a 0.692 0.500 0.313
Na 4b 0.161 0.318 0.317
Na 4b 0.155 0.669 0.794
Na 2a 0.331 0.500 0.668
Na 4b 0.834 0.333 0.595
Na 4b 0.834 0.670 0.145
Na 2a 0.021 0.500 0.978
Na 4b 0.004 0.811 0.967
Ta 2a 0.645 0.500 0.792
V 2a 0.313 0.500 0.205
Sb 2a 0.999 0.500 0.463
O 4b 0.678 0.640 0.599
O 4b 0.330 0.642 0.368
O 2a 0.511 0.500 0.715
O 2a 0.144 0.500 0.543
O 2a 0.391 0.500 0.037
O 4b 0.993 0.646 0.691
O 2a 0.198 0.500 0.062
O 4b 0.998 0.650 0.236
O 4b 0.671 0.641 0.019
O 2a 0.855 0.500 0.378
Na has 4 to 6 O at 2.21–2.62 Å; Ta has 5 O at 1.86–1.98 Å; V has 4 O at 1.69–1.72 Å; Sb has 6 O at 2.00–2.07 Å.

The relaxation of S11 on the coarser k-mesh, printed by the script:
step   energy/eV  volume/Å³  force/(eV/Å)  pressure/GPa  cycles
   1  -294.69101    444.325        0.2849        -0.238      13
   2  -294.71188    435.497        0.2903         0.855      10
   3  -294.73122    436.466        0.0382         0.222      11

VASP's OSZICAR for S11, on the final 4×3×3 k-mesh:
       N       E                     dE             d eps       ncg     rms          rms(c)
DAV:   1    -0.296439858069E+03   -0.29644E+03   -0.71305E+00  7230   0.278E+01    0.394E+01
DAV:   2    -0.295942366269E+03    0.49749E+00   -0.41630E+00  7935   0.247E+01    0.256E+01
DAV:   3    -0.296348701255E+03   -0.40633E+00   -0.55002E+00  8160   0.294E+01    0.185E+01
DAV:   4    -0.294796458209E+03    0.15522E+01   -0.10727E+00  7980   0.102E+01    0.229E+00
DAV:   5    -0.294750916729E+03    0.45541E-01   -0.21038E-01  8190   0.273E+00    0.705E-01
DAV:   6    -0.294747055493E+03    0.38612E-02   -0.21080E-02  8550   0.937E-01    0.320E-01
DAV:   7    -0.294746911068E+03    0.14443E-03   -0.16977E-03  8490   0.302E-01    0.158E-01
DAV:   8    -0.294746938209E+03   -0.27141E-04   -0.21694E-04  8160   0.108E-01    0.436E-02
DAV:   9    -0.294746949431E+03   -0.11222E-04   -0.41027E-05  6810   0.416E-02    0.165E-02
DAV:  10    -0.294746941159E+03    0.82723E-05   -0.38884E-06  3630   0.199E-02
   1 F= -.29474694E+03 E0= -.29474694E+03  d E =-.100525E-18

S12, as DFT relaxed it:
Cm; a 10.530, b 9.771, c 9.386, α 90.0, β 115.7, γ 90.0
Na 2a 0.293 0.500 0.877
Na 4b 0.796 0.678 0.399
Na 4b 0.986 0.162 0.230
Na 4b 0.133 0.325 0.542
Na 4b 0.954 0.827 0.699
Na 4b 0.135 0.660 0.049
Na 2a 0.630 0.500 0.545
Na 4b 0.785 0.694 0.869
Na 2a 0.964 0.500 0.247
Ta 2a 0.965 0.500 0.686
V 2a 0.603 0.500 0.045
Sb 2a 0.298 0.500 0.374
O 4b 0.949 0.852 0.449
O 2a 0.659 0.500 0.244
O 4b 0.997 0.141 0.973
O 4b 0.820 0.362 0.661
O 2a 0.747 0.500 0.000
O 2a 0.958 0.500 0.486
O 2a 0.305 0.500 0.159
O 4b 0.108 0.358 0.795
O 2a 0.297 0.500 0.588
O 4b 0.141 0.648 0.292
Na has 4 to 6 O at 2.21–2.60 Å; Ta has 5 O at 1.85–1.98 Å; V has 4 O at 1.70–1.74 Å; Sb has 6 O at 2.01–2.07 Å.

The relaxation of S12 on the coarser k-mesh, printed by the script:
step   energy/eV  volume/Å³  force/(eV/Å)  pressure/GPa  cycles
   1   -294.6761    442.372        0.2701        -0.243      12
   2  -294.69653     433.58        0.2859           0.9      10
   3   -294.7173    435.124        0.0258         0.136      13

VASP's OSZICAR for S12, on the final 4×4×3 k-mesh:
       N       E                     dE             d eps       ncg     rms          rms(c)
DAV:   1    -0.294959972033E+03   -0.29496E+03   -0.63121E+00  8745   0.210E+01    0.373E+01
DAV:   2    -0.294901345542E+03    0.58626E-01   -0.12087E+00  9150   0.116E+01    0.248E+01
DAV:   3    -0.296936044768E+03   -0.20347E+01   -0.31170E+00  9810   0.183E+01    0.141E+01
DAV:   4    -0.294744530426E+03    0.21915E+01   -0.25744E+00  9270   0.191E+01    0.171E+00
DAV:   5    -0.294723409964E+03    0.21120E-01   -0.42133E-01  9555   0.275E+00    0.949E-01
DAV:   6    -0.294720824037E+03    0.25859E-02   -0.20410E-02  9750   0.814E-01    0.490E-01
DAV:   7    -0.294720056674E+03    0.76736E-03   -0.28713E-03 10095   0.595E-01    0.118E-01
DAV:   8    -0.294720104683E+03   -0.48009E-04   -0.49950E-04  9840   0.169E-01    0.766E-02
DAV:   9    -0.294720108287E+03   -0.36047E-05   -0.16453E-04  9330   0.868E-02    0.312E-02
DAV:  10    -0.294720115641E+03   -0.73536E-05   -0.15575E-05  6825   0.396E-02
   1 F= -.29472012E+03 E0= -.29472012E+03  d E =-.983429E-40

S13, as DFT relaxed it:
P1; a 5.778, b 7.124, c 11.242, α 74.2, β 79.6, γ 83.9
Na 0.024 0.057 0.947
Na 0.846 0.502 0.872
Na 0.589 0.954 0.823
Na 0.537 0.187 0.048
Na 0.391 0.378 0.773
Na 0.384 0.378 0.297
Na 0.168 0.824 0.221
Na 0.006 0.222 0.181
Na 0.838 0.483 0.362
Na 0.728 0.711 0.105
Na 0.754 0.753 0.587
Na 0.511 0.141 0.540
Na 0.225 0.630 0.471
Na 0.165 0.818 0.689
Na 0.061 0.049 0.432
Ta 0.995 0.247 0.670
V 0.218 0.575 0.001
Sb 0.616 0.931 0.321
O 0.841 0.033 0.644
O 0.742 0.238 0.823
O 0.120 0.323 0.495
O 0.254 0.111 0.740
O 0.895 0.783 0.391
O 0.193 0.354 0.970
O 0.035 0.742 0.918
O 0.505 0.644 0.961
O 0.110 0.546 0.156
O 0.715 0.184 0.344
O 0.513 0.682 0.295
O 0.342 0.086 0.245
O 0.817 0.989 0.142
O 0.421 0.868 0.500
O 0.037 0.517 0.680
Na has 4 to 6 O at 2.17–2.54 Å; Ta has 5 O at 1.87–2.04 Å; V has 4 O at 1.70–1.73 Å; Sb has 6 O at 1.99–2.09 Å.

The relaxation of S13 on the coarser k-mesh, printed by the script:
step   energy/eV  volume/Å³  force/(eV/Å)  pressure/GPa  cycles
   1  -294.69893    443.629        0.2959        -0.242      14
   2  -294.71399    434.814         0.301         0.977      11
   3  -294.73574    437.063        0.0211         0.115      16

VASP's OSZICAR for S13, on the final 4×4×2 k-mesh:
       N       E                     dE             d eps       ncg     rms          rms(c)
DAV:   1    -0.298216365725E+03   -0.29822E+03   -0.14441E+01 11670   0.357E+01    0.464E+01
DAV:   2    -0.322544771720E+03   -0.24328E+02   -0.63804E+02 12075   0.163E+02    0.339E+01
DAV:   3    -0.300996837333E+03    0.21548E+02   -0.21237E+01 10935   0.307E+01    0.245E+01
DAV:   4    -0.306716786047E+03   -0.57199E+01   -0.38051E+01 11670   0.687E+01    0.461E+01
DAV:   5    -0.299886787312E+03    0.68300E+01   -0.30866E+02 12165   0.112E+02    0.128E+01
DAV:   6    -0.297009079996E+03    0.28777E+01   -0.71402E+00 11115   0.127E+01    0.789E+00
DAV:   7    -0.296641994684E+03    0.36709E+00   -0.51928E-01 12645   0.460E+00    0.718E+00
DAV:   8    -0.295602259401E+03    0.10397E+01   -0.38554E-01 11985   0.839E+00    0.411E+00
DAV:   9    -0.295666494487E+03   -0.64235E-01   -0.11394E-01  9390   0.162E+00    0.423E+00
DAV:  10    -0.295525031403E+03    0.14146E+00   -0.30661E-02 13125   0.315E+00    0.456E+00
DAV:  11    -0.295145467556E+03    0.37956E+00   -0.94327E-02 12300   0.561E+00    0.342E+00
DAV:  12    -0.294881473882E+03    0.26399E+00   -0.16972E-01 11880   0.565E+00    0.249E+00
DAV:  13    -0.294737198462E+03    0.14428E+00   -0.21613E-01 12210   0.714E+00    0.212E+00
DAV:  14    -0.294751823515E+03   -0.14625E-01   -0.16824E-01 11610   0.230E+00    0.224E+00
DAV:  15    -0.294766216215E+03   -0.14393E-01   -0.22027E-02 12180   0.111E+00    0.221E+00
DAV:  16    -0.294771605300E+03   -0.53891E-02   -0.53676E-03 11475   0.475E-01    0.203E+00
DAV:  17    -0.294759737971E+03    0.11867E-01   -0.41793E-03 11640   0.632E-01    0.153E+00
DAV:  18    -0.294760644036E+03   -0.90606E-03   -0.12830E-03 10635   0.206E-01    0.136E+00
DAV:  19    -0.294757770778E+03    0.28733E-02   -0.42808E-04 11280   0.182E-01    0.122E+00
DAV:  20    -0.294742319411E+03    0.15451E-01   -0.82082E-03 12270   0.112E+00    0.710E-01
DAV:  21    -0.294739573745E+03    0.27457E-02   -0.63624E-03 12600   0.430E-01    0.391E-01
DAV:  22    -0.294738183950E+03    0.13898E-02   -0.74375E-04 12375   0.321E-01    0.265E-01
DAV:  23    -0.294737694575E+03    0.48938E-03   -0.14348E-03 12900   0.310E-01    0.859E-02
DAV:  24    -0.294737678707E+03    0.15868E-04   -0.27851E-04  9135   0.692E-02    0.442E-02
DAV:  25    -0.294737687116E+03   -0.84092E-05   -0.22462E-05  7965   0.634E-02
   1 F= -.29473769E+03 E0= -.29473769E+03  d E =-.606897E-11

S14, as DFT relaxed it:
Cm; a 16.365, b 9.872, c 5.666, α 90.0, β 106.4, γ 90.0
Na 4b 0.854 0.346 0.159
Na 4b 0.012 0.812 0.507
Na 2a 0.682 0.500 0.856
Na 4b 0.008 0.675 0.983
Na 2a 0.333 0.500 0.156
Na 4b 0.854 0.183 0.701
Na 2a 0.001 0.500 0.426
Na 4b 0.684 0.654 0.354
Na 4b 0.173 0.706 0.816
Ta 2a 0.521 0.500 0.075
V 2a 0.174 0.500 0.337
Sb 2a 0.849 0.500 0.662
O 4b 0.079 0.139 0.929
O 2a 0.583 0.500 0.402
O 4b 0.924 0.649 0.577
O 4b 0.934 0.862 0.088
O 4b 0.120 0.639 0.400
O 2a 0.177 0.500 0.035
O 4b 0.773 0.648 0.749
O 2a 0.927 0.500 0.008
O 2a 0.777 0.500 0.313
O 2a 0.278 0.500 0.510
Na has 4 to 6 O at 2.20–2.64 Å; Ta has 5 O at 1.85–1.98 Å; V has 4 O at 1.72–1.73 Å; Sb has 6 O at 2.00–2.07 Å.

The relaxation of S14 on the coarser k-mesh, printed by the script:
step   energy/eV  volume/Å³  force/(eV/Å)  pressure/GPa  cycles
   1  -294.63216    445.971        0.2965        -0.227      13
   2  -294.64966    437.109        0.3054         0.954      11
   3  -294.66867    439.125        0.0598         0.117      12
   4  -294.66424    439.956        0.0996        -0.141      14
   5  -294.67155     439.21        0.0107         0.087      15

VASP's OSZICAR for S14, on the final 4×3×3 k-mesh:
       N       E                     dE             d eps       ncg     rms          rms(c)
DAV:   1    -0.304176830292E+03   -0.30418E+03   -0.19035E+01  7635   0.538E+01    0.399E+01
DAV:   2    -0.296330528133E+03    0.78463E+01   -0.15151E+01  7950   0.371E+01    0.283E+01
DAV:   3    -0.295821359221E+03    0.50917E+00   -0.70579E+00  7770   0.296E+01    0.204E+01
DAV:   4    -0.295886912228E+03   -0.65553E-01   -0.28304E+00  7710   0.208E+01    0.101E+01
DAV:   5    -0.294662881674E+03    0.12240E+01   -0.11406E+00  7830   0.116E+01    0.118E+00
DAV:   6    -0.294676992943E+03   -0.14111E-01   -0.16975E-01  8295   0.139E+00    0.482E-01
DAV:   7    -0.294672909498E+03    0.40834E-02   -0.12273E-02  8385   0.619E-01    0.232E-01
DAV:   8    -0.294673495275E+03   -0.58578E-03   -0.41807E-03  7770   0.552E-01    0.291E-01
DAV:   9    -0.294672907448E+03    0.58783E-03   -0.61740E-04  7845   0.175E-01    0.194E-01
DAV:  10    -0.294672404672E+03    0.50278E-03   -0.49527E-04  7380   0.193E-01    0.380E-02
DAV:  11    -0.294672350179E+03    0.54494E-04   -0.15428E-04  8400   0.885E-02    0.516E-02
DAV:  12    -0.294672343855E+03    0.63237E-05   -0.70982E-06  3960   0.210E-02
   1 F= -.29467234E+03 E0= -.29467234E+03  d E =-.293835E-15

S16, as DFT relaxed it:
P1; a 6.402, b 8.596, c 8.662, α 69.8, β 79.7, γ 79.9
Na 0.804 0.851 0.373
Na 0.323 0.152 0.028
Na 0.472 0.167 0.331
Na 0.311 0.504 0.668
Na 0.813 0.130 0.045
Na 0.995 0.159 0.334
Na 0.991 0.812 0.674
Na 0.128 0.778 0.065
Na 0.150 0.158 0.665
Na 0.474 0.803 0.688
Na 0.469 0.516 0.036
Na 0.652 0.498 0.342
Na 0.825 0.525 0.645
Na 0.619 0.839 0.007
Na 0.181 0.472 0.365
Ta 0.987 0.465 0.985
V 0.661 0.182 0.621
Sb 0.321 0.823 0.349
O 0.062 0.327 0.852
O 0.763 0.352 0.149
O 0.764 0.639 0.876
O 0.183 0.368 0.154
O 0.399 0.676 0.204
O 0.434 0.297 0.540
O 0.626 0.117 0.833
O 0.866 0.304 0.538
O 0.718 0.014 0.553
O 0.186 0.641 0.880
O 0.092 0.676 0.483
O 0.242 0.972 0.497
O 0.546 0.969 0.205
O 0.544 0.676 0.496
O 0.097 0.966 0.193
Na has 3 to 6 O at 2.17–2.61 Å; Ta has 5 O at 1.87–2.01 Å; V has 4 O at 1.70–1.72 Å; Sb has 6 O at 2.02–2.08 Å.

The relaxation of S16 on the coarser k-mesh, printed by the script:
step   energy/eV  volume/Å³  force/(eV/Å)  pressure/GPa  cycles
   1   -294.6634    443.347        0.2818        -0.252      13
   2  -294.68059    434.539        0.2846         0.938      10
   3  -294.70052     436.68         0.022          0.09      16

VASP's OSZICAR for S16, on the final 4×3×3 k-mesh:
       N       E                     dE             d eps       ncg     rms          rms(c)
DAV:   1    -0.296795569426E+03   -0.29680E+03   -0.76452E+00  9915   0.299E+01    0.383E+01
DAV:   2    -0.296049698994E+03    0.74587E+00   -0.48227E+00 10605   0.271E+01    0.260E+01
DAV:   3    -0.296053894898E+03   -0.41959E-02   -0.52720E+00 10515   0.294E+01    0.190E+01
DAV:   4    -0.294727837972E+03    0.13261E+01   -0.99141E-01 10725   0.108E+01    0.169E+00
DAV:   5    -0.294717717259E+03    0.10121E-01   -0.16592E-01 11055   0.211E+00    0.497E-01
DAV:   6    -0.294715670953E+03    0.20463E-02   -0.11870E-02 11625   0.746E-01    0.245E-01
DAV:   7    -0.294715489640E+03    0.18131E-03   -0.99756E-04 11295   0.191E-01    0.118E-01
DAV:   8    -0.294715519812E+03   -0.30172E-04   -0.22454E-04 11250   0.932E-02    0.538E-02
DAV:   9    -0.294715524240E+03   -0.44275E-05   -0.40727E-05  9330   0.616E-02
   1 F= -.29471552E+03 E0= -.29471552E+03  d E =-.991567E-18

S17, as DFT relaxed it:
P1; a 5.743, b 7.142, c 11.367, α 73.7, β 79.0, γ 83.4
Na 0.001 0.027 0.969
Na 0.799 0.480 0.884
Na 0.577 0.929 0.834
Na 0.512 0.161 0.069
Na 0.375 0.356 0.790
Na 0.373 0.362 0.313
Na 0.152 0.801 0.242
Na 0.989 0.197 0.197
Na 0.797 0.457 0.407
Na 0.672 0.698 0.129
Na 0.718 0.733 0.616
Na 0.488 0.122 0.558
Na 0.202 0.612 0.495
Na 0.156 0.793 0.707
Na 0.041 0.030 0.453
Ta 0.977 0.225 0.691
V 0.211 0.571 0.977
Sb 0.597 0.912 0.343
O 0.822 0.020 0.657
O 0.496 0.660 0.324
O 0.110 0.304 0.516
O 0.235 0.088 0.762
O 0.725 0.203 0.846
O 0.158 0.332 0.994
O 0.951 0.710 0.951
O 0.428 0.636 0.848
O 0.307 0.595 0.104
O 0.701 0.169 0.361
O 0.876 0.763 0.414
O 0.323 0.068 0.265
O 0.798 0.962 0.165
O 0.399 0.856 0.517
O 0.010 0.494 0.699
Na has 4 to 6 O at 2.20–2.72 Å; Ta has 5 O at 1.86–2.04 Å; V has 4 O at 1.70–1.73 Å; Sb has 6 O at 1.99–2.09 Å.

The relaxation of S17 on the coarser k-mesh, printed by the script:
step   energy/eV  volume/Å³  force/(eV/Å)  pressure/GPa  cycles
   1  -294.63499     445.69        0.2999        -0.232      13
   2  -294.65417    436.834        0.3097         0.869      12
   3  -294.67496    438.298        0.0223         0.103      13

VASP's OSZICAR for S17, on the final 4×4×2 k-mesh:
       N       E                     dE             d eps       ncg     rms          rms(c)
DAV:   1    -0.295607414553E+03   -0.29561E+03   -0.62181E+00  9960   0.240E+01    0.390E+01
DAV:   2    -0.295459974640E+03    0.14744E+00   -0.24145E+00 10695   0.198E+01    0.252E+01
DAV:   3    -0.297372325029E+03   -0.19124E+01   -0.57544E+00 10905   0.308E+01    0.170E+01
DAV:   4    -0.294821000245E+03    0.25513E+01   -0.13292E+00 10845   0.113E+01    0.336E+00
DAV:   5    -0.294702080766E+03    0.11892E+00   -0.35763E-01 11670   0.338E+00    0.147E+00
DAV:   6    -0.294685154531E+03    0.16926E-01   -0.23398E-02 11940   0.102E+00    0.844E-01
DAV:   7    -0.294676455020E+03    0.86995E-02   -0.17677E-02 11490   0.141E+00    0.314E-01
DAV:   8    -0.294676384664E+03    0.70356E-04   -0.19286E-03 11625   0.247E-01    0.943E-02
DAV:   9    -0.294676432726E+03   -0.48062E-04   -0.11238E-04 10395   0.485E-02    0.475E-02
DAV:  10    -0.294676443779E+03   -0.11052E-04   -0.12244E-05  7725   0.370E-02    0.141E-02
DAV:  11    -0.294676441307E+03    0.24722E-05   -0.50800E-06  6600   0.334E-02
   1 F= -.29467644E+03 E0= -.29467644E+03  d E =-.305340E-18

Na11TaVSbO13, as DFT relaxed it:
P1; a 8.513, b 8.687, c 10.850, α 100.7, β 107.3, γ 108.4
Na 0.439 0.305 0.594
Na 0.815 0.015 0.859
Na 0.649 0.409 0.411
Na 0.418 0.684 0.669
Na 0.286 0.141 0.281
Na 0.020 0.971 0.406
Na 0.772 0.221 0.660
Na 0.664 0.046 0.337
Na 0.083 0.755 0.593
Na 0.491 0.102 0.809
Na 0.116 0.129 0.714
Na 0.936 0.813 0.100
Na 0.320 0.518 0.356
Na 0.145 0.909 0.917
Na 0.930 0.198 0.183
Na 0.782 0.637 0.781
Na 0.528 0.472 0.914
Na 0.269 0.724 0.157
Na 0.163 0.547 0.848
Na 0.584 0.260 0.098
Na 0.990 0.599 0.299
Na 0.626 0.640 0.219
Ta 0.708 0.791 0.544
Ta 0.210 0.296 0.044
V 0.026 0.325 0.487
V 0.557 0.823 0.013
Sb 0.378 0.923 0.472
Sb 0.877 0.423 0.973
O 0.582 0.582 0.558
O 0.248 0.700 0.479
O 0.859 0.341 0.359
O 0.522 0.806 0.380
O 0.522 0.146 0.457
O 0.183 0.880 0.297
O 0.924 0.146 0.525
O 0.169 0.281 0.417
O 0.606 0.942 0.635
O 0.737 0.926 0.166
O 0.282 0.029 0.596
O 0.825 0.730 0.431
O 0.917 0.872 0.710
O 0.085 0.087 0.059
O 0.753 0.201 0.988
O 0.425 0.931 0.969
O 0.015 0.305 0.879
O 0.017 0.647 0.957
O 0.678 0.374 0.798
O 0.422 0.638 0.028
O 0.628 0.760 0.887
O 0.109 0.447 0.135
O 0.128 0.494 0.634
O 0.781 0.533 0.093
O 0.321 0.239 0.925
O 0.418 0.374 0.208
Na has 4 to 6 O at 2.19–2.77 Å; Ta has 5 O at 1.86–2.07 Å; V has 4 O at 1.70–1.73 Å; Sb has 6 O at 1.94–2.16 Å.

The relaxation of Na11TaVSbO13 on the coarser k-mesh, printed by the script:
step   energy/eV  volume/Å³  force/(eV/Å)  pressure/GPa  cycles
   1  -522.96131    705.743        0.3301        -0.212      11
   2  -523.00791     694.75        0.3278         0.606      12
   3  -523.05168    690.431        0.0788         0.153      13
   4  -523.05323    691.475        0.0303        -0.009      13

VASP's OSZICAR for Na11TaVSbO13, on the final 3×3×3 k-mesh:
       N       E                     dE             d eps       ncg     rms          rms(c)
DAV:   1    -0.526413967048E+03   -0.52641E+03   -0.13172E+01 11340   0.376E+01    0.546E+01
DAV:   2    -0.525272005595E+03    0.11420E+01   -0.87234E+00 12975   0.345E+01    0.376E+01
DAV:   3    -0.526667828124E+03   -0.13958E+01   -0.98193E+00 12645   0.448E+01    0.260E+01
DAV:   4    -0.523199399302E+03    0.34684E+01   -0.29701E+00 12315   0.152E+01    0.404E+00
DAV:   5    -0.523079237859E+03    0.12016E+00   -0.57070E-01 13245   0.411E+00    0.141E+00
DAV:   6    -0.523055198570E+03    0.24039E-01   -0.63830E-02 13590   0.186E+00    0.505E-01
DAV:   7    -0.523055404191E+03   -0.20562E-03   -0.71247E-03 12840   0.556E-01    0.433E-01
DAV:   8    -0.523054066762E+03    0.13374E-02   -0.27970E-03 11955   0.537E-01    0.342E-01
DAV:   9    -0.523054091336E+03   -0.24574E-04   -0.17102E-03 12795   0.270E-01    0.139E-01
DAV:  10    -0.523053952848E+03    0.13849E-03   -0.24423E-04  9480   0.172E-01    0.417E-02
DAV:  11    -0.523053954615E+03   -0.17665E-05   -0.25340E-05  6660   0.512E-02
   1 F= -.52305395E+03 E0= -.52305395E+03  d E =-.225792E-12

Na3SbO4, as DFT relaxed it:
P2/c; a 5.733, b 6.527, c 5.410, α 90.0, β 109.5, γ 90.0
Na 2e 0.000 0.385 0.750
Na 2f 0.500 0.401 0.250
Na 2f 0.500 0.125 0.750
Sb 2e 0.000 0.867 0.750
O 4g 0.229 0.665 0.961
O 4g 0.198 0.902 0.499
Na has 6 O at 2.26–2.68 Å; Sb has 6 O at 1.94–2.08 Å.

The relaxation of Na3SbO4 on the coarser k-mesh, printed by the script:
step   energy/eV  volume/Å³  force/(eV/Å)  pressure/GPa  cycles
   1  -146.60371    193.797        0.0555        -1.112      15
   2  -146.61975    190.869        0.0161         0.008       9

VASP's OSZICAR for Na3SbO4, on the final 5×4×4 k-mesh:
       N       E                     dE             d eps       ncg     rms          rms(c)
DAV:   1    -0.146678682597E+03   -0.14668E+03   -0.23313E+00  9544   0.188E+01    0.220E+00
DAV:   2    -0.146623357518E+03    0.55325E-01   -0.32145E-01 10776   0.101E+01    0.110E+00
DAV:   3    -0.146621377738E+03    0.19798E-02   -0.44256E-02 10680   0.246E+00    0.944E-01
DAV:   4    -0.146621233699E+03    0.14404E-03   -0.28331E-03 10904   0.608E-01    0.781E-01
DAV:   5    -0.146620232722E+03    0.10010E-02   -0.21518E-03 10584   0.634E-01    0.138E-01
DAV:   6    -0.146620204414E+03    0.28308E-04   -0.72194E-04  9600   0.504E-01    0.330E-02
DAV:   7    -0.146620199800E+03    0.46146E-05   -0.11567E-04 10024   0.190E-01    0.128E-02
DAV:   8    -0.146620193124E+03    0.66752E-05   -0.48610E-06  4528   0.596E-02    0.714E-03
DAV:   9    -0.146620167168E+03    0.25956E-04   -0.21243E-06  4192   0.482E-02    0.468E-03
DAV:  10    -0.146620170464E+03   -0.32963E-05   -0.16827E-06  3920   0.299E-02
   1 F= -.14662017E+03 E0= -.14662017E+03  d E =-.522077E-17

Na3VO4, as DFT relaxed it:
Pmn21; a 7.011, b 6.046, c 5.433, α 90.0, β 90.0, γ 90.0
Na 2a 0.000 0.158 0.485
Na 4b 0.244 0.326 0.988
V 2a 0.000 0.824 0.001
O 2a 0.000 0.095 0.904
O 2a 0.000 0.820 0.315
O 4b 0.203 0.690 0.902
Na has 4 O at 2.21–2.32 Å; V has 4 O at 1.70–1.72 Å.

The relaxation of Na3VO4 on the coarser k-mesh, printed by the script:
step   energy/eV  volume/Å³  force/(eV/Å)  pressure/GPa  cycles
   1  -135.39379    234.163        0.3697          -1.5      11
   2  -135.40334     229.51        0.3609        -0.471      12
   3  -135.41496    230.339        0.0132         0.089      12

VASP's OSZICAR for Na3VO4, on the final 4×4×4 k-mesh:
       N       E                     dE             d eps       ncg     rms          rms(c)
DAV:   1    -0.136822080457E+03   -0.13682E+03   -0.37340E+00  7120   0.372E+01    0.810E+00
DAV:   2    -0.136650070361E+03    0.17201E+00   -0.42700E+00  7408   0.479E+01    0.933E+00
DAV:   3    -0.135415888384E+03    0.12342E+01   -0.12287E+00  7456   0.301E+01    0.100E+00
DAV:   4    -0.135419473666E+03   -0.35853E-02   -0.19629E-01  7216   0.219E+00    0.494E-01
DAV:   5    -0.135416776513E+03    0.26972E-02   -0.99141E-03  7928   0.184E+00    0.235E-01
DAV:   6    -0.135415092156E+03    0.16844E-02   -0.17459E-03  7536   0.537E-01    0.509E-02
DAV:   7    -0.135414902504E+03    0.18965E-03   -0.24680E-04  7520   0.306E-01    0.465E-02
DAV:   8    -0.135414773188E+03    0.12932E-03   -0.39829E-05  5984   0.128E-01    0.137E-02
DAV:   9    -0.135414690842E+03    0.82346E-04   -0.75689E-06  4104   0.458E-02    0.178E-03
DAV:  10    -0.135414688003E+03    0.28391E-05   -0.30083E-06  2776   0.275E-02
   1 F= -.13541469E+03 E0= -.13541469E+03  d E =-.416054E-22

Na5TaO5, as DFT relaxed it:
C2/c; a 6.241, b 10.090, c 9.957, α 90.0, β 106.9, γ 90.0
Na 8f 0.168 0.157 0.079
Na 8f 0.330 0.116 0.451
Na 4e 0.500 0.169 0.750
Ta 4e 0.500 0.591 0.750
O 4e 0.500 0.404 0.750
O 8f 0.632 0.669 0.617
O 8f 0.298 0.107 0.896
Na has 4 or 5 O at 2.26–2.43 Å; Ta has 5 O at 1.89–2.00 Å.

The relaxation of Na5TaO5 on the coarser k-mesh, printed by the script:
step   energy/eV  volume/Å³  force/(eV/Å)  pressure/GPa  cycles
   1  -241.22219    304.432        0.1101        -0.688       8
   2  -241.23332    298.379        0.1171         0.587      14
   3  -241.23769    299.974        0.0121         0.101      17

VASP's OSZICAR for Na5TaO5, on the final 5×5×3 k-mesh:
       N       E                     dE             d eps       ncg     rms          rms(c)
DAV:   1    -0.241261426362E+03   -0.24126E+03   -0.43682E+00  6450   0.138E+01    0.588E+01
DAV:   2    -0.241245298533E+03    0.16128E-01   -0.20152E-01  7500   0.350E+00    0.370E+01
DAV:   3    -0.241239337727E+03    0.59608E-02   -0.48704E-02  7650   0.164E+00    0.104E+00
DAV:   4    -0.241238035704E+03    0.13020E-02   -0.37781E-03  7425   0.554E-01    0.265E-01
DAV:   5    -0.241237906285E+03    0.12942E-03   -0.86791E-04  7215   0.229E-01    0.163E-01
DAV:   6    -0.241237908195E+03   -0.19103E-05   -0.67886E-05  7200   0.563E-02    0.215E-02
DAV:   7    -0.241237908619E+03   -0.42382E-06   -0.10420E-05  3795   0.324E-02
   1 F= -.24123791E+03 E0= -.24123791E+03  d E =-.390228E-46
